# A search for the first reaction for S2: Cr2SnCl10

Its self-consistent runs, the preliminary ones and those for corrections included. Energies and band edges depend on the cutoff and k-points, and different programs and functionals share no zero
| Program | Functional | Cutoff (eV) | Cell | Å³/atom | k-points | Energy (eV) | Pressure (GPa) | Largest force (eV/Å) |
| --- | --- | --- | --- | --- | --- | --- | --- | --- |
| VASP | r2scan+rvv10 (spin) | 500 | Cr2Cl6 | 23.656 | 5 | −79.96390 |  | 0.0427 |
| VASP | r2scan+rvv10 (spin) | 600 | Cr2Cl6 | 22.091 | 5 | −80.05510 | 0.007 | 0.0025 |
| VASP | r2scan+rvv10 | 500 | Cr2Cl6 | 22.091 | 5 | −74.74173 |  | 0.5092 |
| VASP | r2scan+rvv10 (spin) | 500 | Cr2Cl6 | 22.091 | 5 | −80.00689 |  | 0.0048 |
| VASP | r2scan+rvv10 (spin) | 500 | Cr2Cl6 | 22.091 | 5 | −79.98529 |  | 0.0216 |
| VASP | r2scan+rvv10 (spin) | 500 | Cr4Cl12 | 22.091 | 4 | −160.01403 |  | 0.0074 |
| VASP | r2scan+rvv10 (spin) | 500 | Cr2Cl6 | 22.091 | 8 | −80.00792 |  | 0.0047 |
| VASP | r2scan+rvv10 (spin) | 500 | Cr4Cl12 | 22.091 | 4 | −159.97105 |  | 0.0191 |
| VASP | r2scan+rvv10 (spin) | 600 | Cr2Cl6 | 22.091 | 23 | −80.05475 | 0.097 | 0.0024 |
| VASP | r2scan+rvv10 (spin) | 500 | Sn4Cl16 | 35.209 | 6 | −212.02109 |  | 0.0291 |
| VASP | r2scan+rvv10 | 600 | Sn4Cl16 | 29.959 | 4 | −212.37503 | −0.001 | 0.0086 |
| VASP | r2scan+rvv10 | 600 | Sn4Cl16 | 29.959 | 14 | −212.38389 | 0.031 | 0.0149 |
| VASP | r2scan+rvv10 (spin) | 500 | Cr2O4 | 9.446 | 15 | −69.44684 |  | 0.5802 |
| VASP | r2scan+rvv10 (spin) | 600 | Cr2O4 | 9.347 | 24 | −69.55404 | 0.159 | 0.0104 |
| VASP | r2scan+rvv10 | 500 | Cr2O4 | 9.347 | 36 | −67.06453 |  | 0.4733 |
| VASP | r2scan+rvv10 (spin) | 500 | Cr2O4 | 9.347 | 36 | −69.50842 |  | 0.0402 |
| VASP | r2scan+rvv10 (spin) | 500 | Cr2O4 | 9.347 | 36 | −69.07031 |  | 0.0189 |
| VASP | r2scan+rvv10 (spin) | 500 | Cr4O8 | 9.347 | 27 | −138.33828 |  | 0.5509 |
| VASP | r2scan+rvv10 (spin) | 500 | Cr2O4 | 9.347 | 36 | −69.50250 |  | 0.0164 |
| VASP | r2scan+rvv10 (spin) | 500 | Cr4O8 | 9.347 | 28 | −138.38355 |  | 0.1858 |
| VASP | r2scan+rvv10 (spin) | 500 | Cr4O8 | 9.347 | 20 | −138.32255 |  | 0.5496 |
| VASP | r2scan+rvv10 (spin) | 500 | Cr2O4 | 10.667 | 33 | −68.79815 |  | 0.2760 |
| VASP | r2scan+rvv10 (spin) | 500 | Cr2O4 | 10.667 | 33 | −68.33418 |  | 0.6252 |
| VASP | r2scan+rvv10 (spin) | 500 | Cr4O8 | 10.667 | 18 | −136.88034 |  | 0.5671 |
| VASP | r2scan+rvv10 (spin) | 600 | Cr4O8 | 9.329 | 15 | −138.52762 | 0.012 | 0.0085 |
| VASP | r2scan+rvv10 (spin) | 600 | Cr2O4 | 9.347 | 90 | −69.55144 | 0.165 | 0.0389 |
| VASP | r2scan+rvv10 (spin) | 600 | Cr4O8 | 9.329 | 50 | −138.52613 | 0.019 | 0.0126 |
| VASP | r2scan+rvv10 (spin) | 500 | Cr2Cl4O4 | 28.085 | 8 | −91.84402 |  | 0.7305 |
| VASP | r2scan+rvv10 | 600 | Cr2Cl4O4 | 20.454 | 8 | −92.27230 | 0.024 | 0.0320 |
| VASP | r2scan+rvv10 | 600 | Cr2Cl4O4 | 20.461 | 8 | −92.26989 | −0.008 | 0.0135 |
| VASP | r2scan+rvv10 | 600 | Cr2Cl4O4 | 20.461 | 33 | −92.27047 | 0.033 | 0.0121 |
| VASP | r2scan+rvv10 (spin) | 500 | Cr2Cl4O4 | 28.085 | 18 | −91.84394 |  | 0.7298 |
| VASP | r2scan+rvv10 (spin) | 500 | Cr2Cl4O4 | 28.085 | 18 | −91.84394 |  | 0.7278 |
| VASP | r2scan+rvv10 | 500 | Cr2Cl4O4 | 20.461 | 10 | −92.22508 |  | 0.0265 |
| VASP | r2scan+rvv10 (spin) | 500 | Cr4Cl8O8 | 28.085 | 12 | −183.69540 |  | 0.7259 |
| VASP | r2scan+rvv10 (spin) | 500 | Cr2Cl4O4 | 28.085 | 22 | −91.84249 |  | 0.7407 |
| VASP | r2scan+rvv10 (spin) | 500 | Cr2Cl6 | 23.791 | 10 | −79.95654 |  | 0.0726 |
| VASP | r2scan+rvv10 (spin) | 600 | Cr2Cl6 | 22.180 | 10 | −80.05294 | 0.001 | 0.0050 |
| VASP | r2scan+rvv10 | 500 | Cr2Cl6 | 22.180 | 10 | −74.76015 |  | 0.4736 |
| VASP | r2scan+rvv10 (spin) | 500 | Cr2Cl6 | 22.180 | 10 | −80.00567 |  | 0.0054 |
| VASP | r2scan+rvv10 (spin) | 500 | Cr2Cl6 | 22.180 | 10 | −79.98527 |  | 0.0245 |
| VASP | r2scan+rvv10 (spin) | 500 | Cr4Cl12 | 22.180 | 6 | −159.99715 |  | 0.0337 |
| VASP | r2scan+rvv10 (spin) | 500 | Cr2Cl6 | 22.180 | 11 | −80.00527 |  | 0.0060 |
| VASP | r2scan+rvv10 (spin) | 500 | Cr4Cl12 | 22.180 | 6 | −159.97906 |  | 0.0305 |
| VASP | r2scan+rvv10 (spin) | 500 | Cr4Cl12 | 22.180 | 6 | −160.00965 |  | 0.0102 |
| VASP | r2scan+rvv10 (spin) | 600 | Cr2Cl6 | 22.180 | 39 | −80.05272 | 0.097 | 0.0046 |
| VASP | r2scan+rvv10 (spin) | 500 | Cr2O4 | 9.441 | 15 | −69.49959 |  | 0.0066 |
| VASP | r2scan+rvv10 (spin) | 600 | Cr2O4 | 9.351 | 24 | −69.55397 | 0.070 | 0.0089 |
| VASP | r2scan+rvv10 | 500 | Cr2O4 | 9.351 | 36 | −67.06225 |  | 0.4787 |
| VASP | r2scan+rvv10 (spin) | 500 | Cr2O4 | 9.351 | 36 | −69.50835 |  | 0.0331 |
| VASP | r2scan+rvv10 (spin) | 500 | Cr2O4 | 9.351 | 36 | −69.07006 |  | 0.0234 |
| VASP | r2scan+rvv10 (spin) | 500 | Cr4O8 | 9.351 | 18 | −138.33702 |  | 0.5544 |
| VASP | r2scan+rvv10 (spin) | 500 | Cr2O4 | 9.351 | 36 | −69.50260 |  | 0.0087 |
| VASP | r2scan+rvv10 (spin) | 500 | Cr4O8 | 9.351 | 28 | −138.38333 |  | 0.1787 |
| VASP | r2scan+rvv10 (spin) | 500 | Cr4O8 | 9.351 | 20 | −138.32241 |  | 0.5362 |
| VASP | r2scan+rvv10 (spin) | 500 | Cr2O4 | 10.671 | 33 | −68.79477 |  | 0.2730 |
| VASP | r2scan+rvv10 (spin) | 500 | Cr2O4 | 10.671 | 33 | −68.33126 |  | 0.6328 |
| VASP | r2scan+rvv10 (spin) | 500 | Cr4O8 | 10.671 | 18 | −136.87305 |  | 0.5643 |
| VASP | r2scan+rvv10 (spin) | 600 | Cr2O4 | 9.351 | 90 | −69.55148 | 0.059 | 0.0321 |
